# Carrier masses: ErAs3O9, polymorph S6

The nominal charges in ErAs3O9 are Er +3, As +5 and O -2.

Band edges (VASP, r²SCAN without spin–orbit coupling; interpolated by BoltzTraP2)
| State | Share that it stands for at 300 K | k-points | Valence top (eV) | Conduction bottom (eV) | Gap (eV) | Fit's miss at held-out points (meV) |
| --- | --- | --- | --- | --- | --- | --- |
| S6 | 1.00 | 43 | 1.997 | 6.134 | 4.137 | 1.2 |

Effective masses at 300 K and a net doping of 10¹⁷ per cm³, in mₑ (BoltzTraP2; the conductivity mass is the harmonic mean of three perpendicular axes; k and [u v w], a lattice direction within 8°, refer to the cell that was run, which may be oblique and unlike the conventional one, and directions in round brackets are Cartesian in its frame; ± is the largest change with a tenth of the k-points left out)
| State | Carriers | Edge's character in the run that relaxed the cell | Edge at k | Valleys there, with spin | Band's width (eV) | Conductivity mass | Lightest | Heaviest | Density-of-states mass |
| --- | --- | --- | --- | --- | --- | --- | --- | --- | --- |
| S6 | holes | O p 95% | (0.5, 0, 0.5) | 6 | 0.09 | 23.5 ± 0.3 | 18 along [−1 2 0] | over 30 along [0 0 1] | 18 |
| S6 | electrons | As s 33%, O p 30%, O s 24% | (0, 0, 0) | 2 | 0.90 | 0.493 ± 0.001 | 0.44 along [1 0 0] | 0.63 along [0 0 1] | 0.49 |

The undoped crystal, with the gap for atoms at rest as these bands have it
| State | T (K) | Gap (eV) | N_c (per cm³) | N_v (per cm³) | Carriers of each kind (per cm³) |
| --- | --- | --- | --- | --- | --- |
| S6 | 300 | 4.14 | 8.5×10¹⁸ | 1.9×10²¹ | 2.3×10⁻¹⁵ |
| S6 | 600 | 4.14 | 2.5×10¹⁹ | 4.1×10²¹ | 1400 |
| S6 | 900 | 4.14 | 4.9×10¹⁹ | 6.0×10²¹ | 1.4×10⁹ |

The doped crystal at 300 K with one time between collisions (none for a conductivity mass over 3, and no Hall factor across an axis with such a mass)
| State | Carriers | Hall factor at 10¹⁷, for a field along the lightest, middle and heaviest axes |
| --- | --- | --- |
| S6 | electrons | 1.00, 1.00, 1.00 |

No mobility from the Boltzmann equation
For holes: The holes' conductivity mass is over 3 electron masses, so they would go only about an atomic spacing between collisions, and band transport doesn't describe them.
For electrons: It would need the static permittivity and the elastic constants of this cell from DFT.

Wall time and hardware
VASP, r²SCAN, the density and the bands at 43 k-points, with their fit; 52 atoms; 1526 s on 60 CPUs (Intel Xeon)
BoltzTraP2, four fits of the bands with their transport sums; 52 atoms; 16 s on 4 CPUs (AMD EPYC)
BoltzTraP2, one fit with the sums for the Hall factor; 52 atoms; 20 s on 16 CPUs (Intel Xeon)
